# More states and competing phases in DFT: Mg5Zn8Sn5O4F28

DFT here is VASP in r²SCAN+rVV10.

MgZn2F6, as DFT relaxed it:
P42/mnm; a 4.660, b 4.660, c 9.275, α 90.0, β 90.0, γ 90.0
Mg 2a 0.000 0.000 0.000
Zn 4e 0.000 0.000 0.334
F 8j 0.305 0.305 0.337
F 4f 0.299 0.299 0.000
Mg has 6 F at 1.97–1.98 Å; Zn has 6 F at 2.01–2.04 Å.

The relaxation of MgZn2F6 on the coarser k-mesh, printed by the script:
step   energy/eV  volume/Å³  force/(eV/Å)  pressure/GPa  cycles
   1  -130.34647    203.547        0.0876        -1.169      10
   2    -130.358    201.373        0.0022        -0.047      13

VASP's OSZICAR for MgZn2F6, on the final 5×5×3 k-mesh:
       N       E                     dE             d eps       ncg     rms          rms(c)
DAV:   1    -0.130388235930E+03   -0.13039E+03   -0.35614E+00  3812   0.236E+01    0.158E+00
DAV:   2    -0.130357448377E+03    0.30788E-01   -0.24684E-01  3112   0.245E+01    0.530E-01
DAV:   3    -0.130360311067E+03   -0.28627E-02   -0.41124E-02  4008   0.222E+00    0.260E-01
DAV:   4    -0.130358263451E+03    0.20476E-02   -0.26615E-03  4296   0.264E+00    0.697E-02
DAV:   5    -0.130358336985E+03   -0.73534E-04   -0.13033E-03  4104   0.853E-01    0.434E-02
DAV:   6    -0.130358282699E+03    0.54286E-04   -0.24915E-04  4320   0.331E-01    0.221E-02
DAV:   7    -0.130358338104E+03   -0.55404E-04   -0.61060E-05  3320   0.135E-01    0.831E-03
DAV:   8    -0.130358350794E+03   -0.12690E-04   -0.18163E-05  2496   0.142E-01    0.727E-03
DAV:   9    -0.130358338987E+03    0.11807E-04   -0.72528E-06  1596   0.108E-01    0.141E-03
DAV:  10    -0.130358339317E+03   -0.32923E-06   -0.10937E-06  1536   0.140E-02
   1 F= -.13035834E+03 E0= -.13035834E+03  d E =-.124641E-12

MgZnF4, as DFT relaxed it:
Pnc2; a 5.081, b 4.603, c 5.581, α 90.0, β 90.0, γ 90.0
Mg 2b 0.500 0.000 0.844
Zn 2a 0.000 0.000 0.162
F 4c 0.825 0.228 0.885
F 4c 0.337 0.235 0.111
Mg has 6 F at 1.96–2.02 Å; Zn has 6 F at 1.98–2.07 Å.

The relaxation of MgZnF4 on the coarser k-mesh, printed by the script:
step  energy/eV  volume/Å³  force/(eV/Å)  pressure/GPa  cycles
   1  -86.43545    132.048        0.0625        -1.266      10
   2  -86.44362    130.538        0.0023        -0.072      13

VASP's OSZICAR for MgZnF4, on the final 5×5×4 k-mesh:
       N       E                     dE             d eps       ncg     rms          rms(c)
DAV:   1    -0.864714505479E+02   -0.86471E+02   -0.20226E+00  5332   0.257E+01    0.117E+00
DAV:   2    -0.864444455757E+02    0.27005E-01   -0.17354E-01  4504   0.240E+01    0.411E-01
DAV:   3    -0.864453960424E+02   -0.95047E-03   -0.23691E-02  5480   0.213E+00    0.233E-01
DAV:   4    -0.864447180954E+02    0.67795E-03   -0.10379E-03  5912   0.131E+00    0.932E-02
DAV:   5    -0.864444151342E+02    0.30296E-03   -0.30967E-04  5496   0.237E-01    0.113E-02
DAV:   6    -0.864444338766E+02   -0.18742E-04   -0.12380E-05  3776   0.204E-01    0.351E-03
DAV:   7    -0.864444277873E+02    0.60893E-05   -0.39137E-06  2544   0.153E-01    0.171E-03
DAV:   8    -0.864444297517E+02   -0.19644E-05   -0.17437E-06  2592   0.200E-02
   1 F= -.86444430E+02 E0= -.86444430E+02  d E =-.109767E-12

Sn7F16, as DFT relaxed it:
C2/c; a 18.124, b 7.637, c 10.946, α 90.0, β 91.2, γ 90.0
Sn 4e 0.000 0.334 0.250
Sn 8f 0.928 0.171 0.609
Sn 8f 0.647 0.894 0.530
Sn 8f 0.793 0.910 0.822
F 8f 0.763 0.631 0.593
F 8f 0.839 0.341 0.543
F 8f 0.847 0.140 0.749
F 8f 0.926 0.515 0.209
F 8f 0.537 0.841 0.082
F 8f 0.779 0.508 0.343
F 8f 0.927 0.152 0.204
F 8f 0.630 0.508 0.014
Sn has 3 to 6 F at 1.97–2.34 Å.

The relaxation of Sn7F16 on the coarser k-mesh, printed by the script:
step   energy/eV  volume/Å³  force/(eV/Å)  pressure/GPa  cycles
   1  -545.95562    796.901        0.0677        -1.196      11
   2  -546.03536    781.051         0.077        -0.754      11
   3  -546.09047    762.926        0.0355        -0.122      13
   4  -546.09335    753.669        0.0274         0.199      14
   5  -546.09832    756.418        0.0249         0.468      12
   6  -546.00397    777.091        0.1493        -0.907      15
   7  -546.09428    762.612        0.0219        -0.264      12
   8  -546.09886    760.171        0.0131         -0.13      13
   9  -546.09976    757.407        0.0126         0.009      13

VASP's OSZICAR for Sn7F16, on the final 4×3×2 k-mesh:
       N       E                     dE             d eps       ncg     rms          rms(c)
DAV:   1    -0.545965288164E+03   -0.54597E+03   -0.10870E+01 12808   0.329E+01    0.304E+00
DAV:   2    -0.546043250012E+03   -0.77962E-01   -0.12633E+00 13752   0.966E+00    0.229E+00
DAV:   3    -0.546085188436E+03   -0.41938E-01   -0.15468E-01 14256   0.281E+00    0.149E+00
DAV:   4    -0.546111444795E+03   -0.26256E-01   -0.91677E-02 13936   0.176E+00    0.211E-01
DAV:   5    -0.546112203002E+03   -0.75821E-03   -0.12379E-02 14520   0.119E+00    0.857E-02
DAV:   6    -0.546112038533E+03    0.16447E-03   -0.23033E-03 13848   0.436E-01    0.669E-02
DAV:   7    -0.546112062079E+03   -0.23546E-04   -0.28794E-04 10056   0.180E-01    0.534E-02
DAV:   8    -0.546111962221E+03    0.99858E-04   -0.48325E-05  6200   0.143E-01    0.309E-02
DAV:   9    -0.546111698704E+03    0.26352E-03   -0.29074E-04 10376   0.149E-01    0.186E-02
DAV:  10    -0.546111716074E+03   -0.17369E-04   -0.16052E-05  5008   0.965E-02    0.945E-03
DAV:  11    -0.546111705202E+03    0.10872E-04   -0.11967E-05  4592   0.528E-02
   1 F= -.54611171E+03 E0= -.54611171E+03  d E =-.169282E-25

ZnSnF4, as DFT relaxed it:
P-1; a 4.980, b 5.379, c 6.618, α 72.4, β 70.1, γ 89.5
Zn 1h 0.500 0.500 0.500
Zn 1b 0.000 0.000 0.500
Sn 2i 0.742 0.235 0.048
F 2i 0.319 0.042 0.187
F 2i 0.137 0.659 0.622
F 2i 0.269 0.143 0.623
F 2i 0.479 0.526 0.191
Zn has 6 F at 1.98–2.09 Å; Sn has 5 F at 2.12–2.54 Å.

The relaxation of ZnSnF4 on the coarser k-mesh, printed by the script:
step   energy/eV  volume/Å³  force/(eV/Å)  pressure/GPa  cycles
   1  -118.24346    162.683        0.0629        -1.059      13
   2  -118.25847    159.448        0.0462        -0.142      12
   3  -118.26372    158.044        0.0187         0.052      12

VASP's OSZICAR for ZnSnF4, on the final 5×5×4 k-mesh:
       N       E                     dE             d eps       ncg     rms          rms(c)
DAV:   1    -0.118251343195E+03   -0.11825E+03   -0.20389E+00 13608   0.333E+01    0.124E+00
DAV:   2    -0.118255388539E+03   -0.40453E-02   -0.31604E-01 14472   0.778E+00    0.682E-01
DAV:   3    -0.118263855437E+03   -0.84669E-02   -0.71305E-02 14640   0.332E+00    0.448E-01
DAV:   4    -0.118264435602E+03   -0.58017E-03   -0.10003E-02 14672   0.247E+00    0.263E-01
DAV:   5    -0.118264676470E+03   -0.24087E-03   -0.63750E-03 13352   0.708E-01    0.979E-02
DAV:   6    -0.118264602706E+03    0.73764E-04   -0.11502E-03 13296   0.502E-01    0.215E-02
DAV:   7    -0.118264570924E+03    0.31783E-04   -0.17760E-04 13248   0.186E-01    0.153E-02
DAV:   8    -0.118264459557E+03    0.11137E-03   -0.75096E-05 10664   0.123E-01    0.388E-03
DAV:   9    -0.118264436547E+03    0.23010E-04   -0.13257E-05  8256   0.651E-02    0.288E-03
DAV:  10    -0.118264442987E+03   -0.64396E-05   -0.16615E-06  5976   0.304E-02    0.179E-03
DAV:  11    -0.118264442416E+03    0.57097E-06   -0.10681E-06  5696   0.243E-02
   1 F= -.11826444E+03 E0= -.11826444E+03  d E =-.870114E-13

ZnSn2F6, as DFT relaxed it:
P21/c; a 5.447, b 7.739, c 8.534, α 90.0, β 123.1, γ 90.0
Zn 2d 0.500 0.500 0.000
Sn 4e 0.785 0.635 0.734
F 4e 0.227 0.794 0.392
F 4e 0.684 0.894 0.754
F 4e 0.822 0.630 0.998
Zn has 6 F at 2.00–2.03 Å; Sn has 3 F at 2.09–2.15 Å.

The relaxation of ZnSn2F6 on the coarser k-mesh, printed by the script:
step   energy/eV  volume/Å³  force/(eV/Å)  pressure/GPa  cycles
   1  -192.09349    329.143         0.063        -0.859      13
   2  -192.12002    322.601        0.0595        -0.667      14
   3  -192.16508    317.499        0.0466        -0.382      12
   4  -192.19895    314.279         0.046        -0.296      12
   5  -192.22079    311.374        0.0492        -0.247      14
   6  -192.23345     306.98        0.0702         0.061      14
   7  -192.24037    303.768        0.0548         0.026      12
   8    -192.242    300.268        0.0667         0.239      12
   9  -192.24318    301.259        0.0133         0.072      11

VASP's OSZICAR for ZnSn2F6, on the final 4×3×3 k-mesh:
       N       E                     dE             d eps       ncg     rms          rms(c)
DAV:   1    -0.192244042198E+03   -0.19224E+03   -0.39492E+00  5632   0.351E+01    0.193E+00
DAV:   2    -0.192200554725E+03    0.43487E-01   -0.68377E-01  5032   0.237E+01    0.910E-01
DAV:   3    -0.192236185662E+03   -0.35631E-01   -0.31956E-01  6048   0.543E+00    0.735E-01
DAV:   4    -0.192240893982E+03   -0.47083E-02   -0.27592E-02  6048   0.260E+00    0.586E-01
DAV:   5    -0.192244482054E+03   -0.35881E-02   -0.21761E-02  5824   0.123E+00    0.774E-02
DAV:   6    -0.192244681738E+03   -0.19968E-03   -0.23344E-03  5584   0.853E-01    0.379E-02
DAV:   7    -0.192244714959E+03   -0.33221E-04   -0.78589E-04  5696   0.287E-01    0.206E-02
DAV:   8    -0.192244696030E+03    0.18929E-04   -0.12427E-04  4296   0.165E-01    0.103E-02
DAV:   9    -0.192244630527E+03    0.65503E-04   -0.92803E-05  4736   0.984E-02    0.710E-03
DAV:  10    -0.192244636486E+03   -0.59589E-05   -0.75421E-06  2848   0.688E-02    0.197E-03
DAV:  11    -0.192244641113E+03   -0.46268E-05   -0.27694E-06  2352   0.350E-02
   1 F= -.19224464E+03 E0= -.19224464E+03  d E =-.371938E-25
